# More states and competing phases in DFT: Na4Li4In5Cu5P6

DFT here is VASP in r²SCAN+rVV10.

S5, as DFT relaxed it:
Pm; a 14.222, b 4.020, c 15.030, α 90.0, β 90.0, γ 90.0
Na 1a 0.625 0.000 0.875
Na 1b 0.929 0.500 0.534
Na 1a 0.561 0.000 0.192
Na 1a 0.333 0.000 0.657
Na 1b 0.452 0.500 0.802
Na 1b 0.472 0.500 0.545
Na 1a 0.114 0.000 0.471
Na 1a 0.150 0.000 0.211
Li 1b 0.811 0.500 0.362
Li 1a 0.849 0.000 0.703
Li 1b 0.971 0.500 0.781
Li 1a 0.619 0.000 0.529
Li 1b 0.122 0.500 0.911
Li 1b 0.298 0.500 0.944
Li 1a 0.128 0.000 0.780
Li 1a 0.292 0.000 0.064
In 1b 0.450 0.500 0.054
In 1b 0.659 0.500 0.681
In 1b 0.000 0.500 0.134
In 1b 0.741 0.500 0.196
In 1b 0.020 0.500 0.321
In 1a 0.880 0.000 0.052
In 1b 0.140 0.500 0.640
In 1a 0.364 0.000 0.270
In 1b 0.230 0.500 0.352
In 1b 0.600 0.500 0.361
Cu 1a 0.702 0.000 0.053
Cu 1b 0.763 0.500 0.956
Cu 1a 0.843 0.000 0.873
Cu 1a 0.790 0.000 0.474
Cu 1a 0.860 0.000 0.237
Cu 1a 0.108 0.000 0.023
Cu 1b 0.948 0.500 0.953
Cu 1a 0.293 0.000 0.843
Cu 1a 0.327 0.000 0.459
Cu 1b 0.307 0.500 0.173
P 1a 0.011 0.000 0.897
P 1b 0.793 0.500 0.801
P 1a 0.544 0.000 0.684
P 1b 0.723 0.500 0.512
P 1a 0.919 0.000 0.381
P 1b 0.633 0.500 0.052
P 1a 0.414 0.000 0.942
P 1b 0.244 0.500 0.784
P 1a 0.025 0.000 0.642
P 1b 0.276 0.500 0.522
P 1a 0.485 0.000 0.401
P 1b 0.182 0.500 0.073
Na has 2 to 6 P at 2.81–3.34 Å; Li has 3 to 5 P at 2.42–3.00 Å; In has 1 to 4 P at 2.59–2.99 Å; Cu has 1 to 3 P at 2.24–2.42 Å; In–Cu contacts of 2.53 Å.

The relaxation of S5 on the coarser k-mesh, printed by the script:
step   energy/eV  volume/Å³  force/(eV/Å)  pressure/GPa  cycles
   1  -510.96318    863.243         0.338        -0.321      16
   2  -510.91576    846.092        0.3552         0.867      16
   3   -511.0293    860.804        0.0397         0.407      16
   4  -511.03296    866.086        0.0509        -0.193      19
   5  -511.04298     866.08        0.0749         -0.25      19
   6  -511.05206    864.505        0.0985        -0.157      18
   7  -511.05331    862.568        0.0445         0.054      23
   8   -511.0533    862.568        0.0446         0.017      15
   9  -510.99781    879.931         0.044        -0.758      15
  10  -511.05385    859.887        0.0218         0.191      16
  11  -511.25139    859.887        0.1928         0.176      16
  12  -511.19904    877.197        0.1894         -0.81      17
  13  -511.27569    860.989        0.0564        -0.118      28
  14  -511.26718     858.57        0.0846         0.154      17
  15  -511.27526    859.325        0.0255         0.013      22

VASP's OSZICAR for S5, on the final 8×3×3 k-mesh:
       N       E                     dE             d eps       ncg     rms          rms(c)
DAV:   1    -0.511761719570E+03   -0.51176E+03   -0.94584E+00 22152   0.309E+01    0.104E+01
DAV:   2    -0.511561475359E+03    0.20024E+00   -0.62447E+00 21468   0.389E+01    0.770E+00
DAV:   3    -0.511257143111E+03    0.30433E+00   -0.21993E+00 21204   0.202E+01    0.364E+00
DAV:   4    -0.511249287870E+03    0.78552E-02   -0.60775E-01 23424   0.857E+00    0.306E+00
DAV:   5    -0.511281282057E+03   -0.31994E-01   -0.25412E-01 24600   0.384E+00    0.260E+00
DAV:   6    -0.511289184517E+03   -0.79025E-02   -0.19844E-01 22032   0.561E+00    0.143E+00
DAV:   7    -0.511282868758E+03    0.63158E-02   -0.41102E-02 22284   0.268E+00    0.816E-01
DAV:   8    -0.511281573399E+03    0.12954E-02   -0.16445E-02 23652   0.153E+00    0.318E-01
DAV:   9    -0.511282182094E+03   -0.60870E-03   -0.92724E-03 23472   0.693E-01    0.276E-01
DAV:  10    -0.511282245886E+03   -0.63792E-04   -0.25260E-03 20292   0.431E-01    0.176E-01
DAV:  11    -0.511282099401E+03    0.14649E-03   -0.72751E-04 19800   0.202E-01    0.767E-02
DAV:  12    -0.511282091006E+03    0.83950E-05   -0.20255E-04 16608   0.175E-01    0.687E-02
DAV:  13    -0.511282041404E+03    0.49602E-04   -0.12502E-04 15720   0.101E-01    0.300E-02
DAV:  14    -0.511282001316E+03    0.40087E-04   -0.14779E-05  9420   0.615E-02    0.123E-02
DAV:  15    -0.511282021010E+03   -0.19694E-04   -0.85412E-06  9264   0.565E-02    0.117E-02
DAV:  16    -0.511282009110E+03    0.11901E-04   -0.59681E-06  8928   0.383E-02
   1 F= -.51128201E+03 E0= -.51127526E+03  d E =-.135048E-01

S13, as DFT relaxed it:
Pm; a 14.402, b 4.012, c 15.250, α 90.0, β 90.9, γ 90.0
Na 1a 0.483 0.000 0.881
Na 1a 0.169 0.000 0.331
Na 1b 0.019 0.500 0.235
Na 1b 0.047 0.500 0.480
Na 1a 0.362 0.000 0.128
Na 1a 0.659 0.000 0.342
Na 1b 0.543 0.500 0.204
Na 1b 0.520 0.500 0.456
Li 1b 0.214 0.500 0.627
Li 1a 0.145 0.000 0.137
Li 1a 0.367 0.000 0.476
Li 1b 0.682 0.500 0.048
Li 1a 0.860 0.000 0.221
Li 1a 0.851 0.000 0.510
Li 1a 0.688 0.000 0.929
Li 1a 0.833 0.000 0.808
In 1b 0.343 0.500 0.315
In 1b 0.985 0.500 0.865
In 1b 0.315 0.500 0.800
In 1a 0.172 0.000 0.779
In 1b 0.980 0.500 0.678
In 1a 0.105 0.000 0.959
In 1b 0.842 0.500 0.360
In 1a 0.640 0.000 0.726
In 1b 0.781 0.500 0.644
In 1b 0.472 0.500 0.690
Cu 1a 0.285 0.000 0.945
Cu 1b 0.222 0.500 0.045
Cu 1b 0.505 0.500 0.021
Cu 1a 0.197 0.000 0.518
Cu 1a 0.865 0.000 0.983
Cu 1b 0.863 0.500 0.096
Cu 1b 0.026 0.500 0.040
Cu 1a 0.695 0.000 0.154
Cu 1a 0.671 0.000 0.543
Cu 1b 0.705 0.500 0.809
P 1a 0.969 0.000 0.101
P 1b 0.213 0.500 0.197
P 1a 0.455 0.000 0.323
P 1b 0.250 0.500 0.466
P 1a 0.088 0.000 0.627
P 1b 0.358 0.500 0.966
P 1a 0.573 0.000 0.056
P 1b 0.751 0.500 0.207
P 1a 0.954 0.000 0.371
P 1b 0.717 0.500 0.479
P 1a 0.519 0.000 0.592
P 1b 0.805 0.500 0.923
Na has 3 to 6 P at 2.86–3.25 Å; Li has 2 to 4 P at 2.40–2.82 Å; In has 1 to 4 P at 2.57–2.94 Å; Cu has 1 to 4 P at 2.24–2.76 Å; In–Cu contacts of 2.55–2.60 Å; Cu–Cu contacts of 2.50 Å.

The relaxation of S13 on the coarser k-mesh, printed by the script:
step   energy/eV  volume/Å³  force/(eV/Å)  pressure/GPa  cycles
   1  -510.96167    883.475        0.4182        -0.352      17
   2  -510.92356    865.921        0.4283         0.704      16
   3  -511.04876    879.584        0.0786         0.083      16
   4  -511.05173    880.109        0.0567         0.144      24
   5  -511.05419    881.535         0.036         0.084      19
   6  -511.13851    881.535         0.121        -0.076      18
   7  -511.08467     864.02        0.1222         0.958      18
   8  -511.14907     880.02        0.1582         0.044      16
   9  -511.01947     880.02        0.3048          0.07      16
  10   -510.9635    862.535        0.2861         1.122      19
  11  -511.04985    880.781        0.0741         0.058      16
  12  -511.05322    881.945        0.0286         0.215      18
  13  -511.04906    885.672        0.0347         0.064      23
  14  -511.12996    885.672        0.1485        -0.276      15
  15  -511.10503    868.074        0.1499         0.739      18
  16  -511.14403    880.574        0.2273         0.126      16
  17  -511.12819    876.756        0.2364         0.168      17
  18  -511.15772    881.131        0.0335         0.064      21

VASP's OSZICAR for S13, on the final 8×3×2 k-mesh:
       N       E                     dE             d eps       ncg     rms          rms(c)
DAV:   1    -0.511965837909E+03   -0.51197E+03   -0.10791E+01 18090   0.368E+01    0.113E+01
DAV:   2    -0.511557395344E+03    0.40844E+00   -0.80352E+00 17490   0.428E+01    0.849E+00
DAV:   3    -0.511141934995E+03    0.41546E+00   -0.35833E+00 17805   0.221E+01    0.364E+00
DAV:   4    -0.511141747759E+03    0.18724E-03   -0.75685E-01 19335   0.889E+00    0.315E+00
DAV:   5    -0.511168898965E+03   -0.27151E-01   -0.28029E-01 20025   0.399E+00    0.261E+00
DAV:   6    -0.511177550275E+03   -0.86513E-02   -0.17528E-01 17400   0.424E+00    0.126E+00
DAV:   7    -0.511176141270E+03    0.14090E-02   -0.47816E-02 18090   0.247E+00    0.922E-01
DAV:   8    -0.511174571916E+03    0.15694E-02   -0.19835E-02 17985   0.142E+00    0.420E-01
DAV:   9    -0.511174953531E+03   -0.38161E-03   -0.84715E-03 19305   0.556E-01    0.254E-01
DAV:  10    -0.511174954186E+03   -0.65495E-06   -0.20547E-03 15855   0.471E-01    0.173E-01
DAV:  11    -0.511174836473E+03    0.11771E-03   -0.67494E-04 15630   0.249E-01    0.663E-02
DAV:  12    -0.511174800192E+03    0.36281E-04   -0.25514E-04 14085   0.171E-01    0.491E-02
DAV:  13    -0.511174787786E+03    0.12406E-04   -0.11535E-04 13095   0.936E-02
   1 F= -.51117479E+03 E0= -.51115774E+03  d E =-.341047E-01

Na2CuP, as DFT relaxed it:
Cmcm; a 8.555, b 6.859, c 5.203, α 90.0, β 90.0, γ 90.0
Na 8g 0.327 0.358 0.250
Cu 4b 0.000 0.500 0.500
P 4c 0.000 0.762 0.750
Na has 4 P at 2.92–3.06 Å; Cu has 2 P at 2.22 Å.

The relaxation of Na2CuP on the coarser k-mesh, printed by the script:
step  energy/eV  volume/Å³  force/(eV/Å)  pressure/GPa  cycles
   1   -55.5518    154.122        0.0367        -0.331      12
   2  -55.55125     151.06        0.0398         0.424      12
   3  -55.55674    152.633        0.0112         0.067      13

VASP's OSZICAR for Na2CuP, on the final 5×5×5 k-mesh:
       N       E                     dE             d eps       ncg     rms          rms(c)
DAV:   1    -0.559839855843E+02   -0.55984E+02   -0.34792E+00  3016   0.226E+01    0.716E+00
DAV:   2    -0.558486458181E+02    0.13534E+00   -0.43447E+00  2964   0.317E+01    0.547E+00
DAV:   3    -0.556088612687E+02    0.23978E+00   -0.11343E+00  3044   0.159E+01    0.891E-01
DAV:   4    -0.556160653017E+02   -0.72040E-02   -0.81110E-02  3064   0.202E+00    0.801E-01
DAV:   5    -0.556153976918E+02    0.66761E-03   -0.59676E-03  3452   0.619E-01    0.183E-01
DAV:   6    -0.556149093404E+02    0.48835E-03   -0.15206E-03  2920   0.584E-01    0.107E-01
DAV:   7    -0.556149532894E+02   -0.43949E-04   -0.18887E-04  2936   0.125E-01    0.319E-02
DAV:   8    -0.556149334540E+02    0.19835E-04   -0.17021E-05  2896   0.271E-02    0.137E-02
DAV:   9    -0.556149235717E+02    0.98823E-05   -0.18817E-06  1484   0.200E-02    0.586E-03
DAV:  10    -0.556149234545E+02    0.11722E-06   -0.10683E-06  1468   0.666E-03
   1 F= -.55614923E+02 E0= -.55614923E+02  d E =-.241427E-16

NaCu3P2, as DFT relaxed it:
C2/m; a 14.329, b 3.806, c 6.977, α 90.0, β 112.6, γ 90.0
Na 4i 0.341 0.500 0.934
Cu 4i 0.317 0.000 0.563
Cu 4i 0.457 0.500 0.636
Cu 4i 0.095 0.500 0.682
P 4i 0.479 0.000 0.833
P 4i 0.315 0.500 0.327
Na has 7 P at 2.90–3.12 Å; Cu has 3 or 4 P at 2.28–2.51 Å; Cu–Cu contacts of 2.49 Å; P–P contacts of 2.18 Å.

The relaxation of NaCu3P2 on the coarser k-mesh, printed by the script:
step   energy/eV  volume/Å³  force/(eV/Å)  pressure/GPa  cycles
   1  -108.72904    178.981        0.1834        -1.199      14
   2  -108.76118    175.404        0.0623         0.052      14
   3  -108.76243    175.582        0.0125         0.028      16

VASP's OSZICAR for NaCu3P2, on the final 9×5×5 k-mesh:
       N       E                     dE             d eps       ncg     rms          rms(c)
DAV:   1    -0.109845399871E+03   -0.10985E+03   -0.80311E+00 21912   0.325E+01    0.121E+01
DAV:   2    -0.109309775402E+03    0.53562E+00   -0.10452E+01 19640   0.539E+01    0.864E+00
DAV:   3    -0.108751456972E+03    0.55832E+00   -0.24373E+00 19152   0.303E+01    0.284E+00
DAV:   4    -0.108751310497E+03    0.14647E-03   -0.38334E-01 24256   0.950E+00    0.155E+00
DAV:   5    -0.108756609491E+03   -0.52990E-02   -0.61122E-02 21224   0.170E+00    0.139E+00
DAV:   6    -0.108756739517E+03   -0.13003E-03   -0.46810E-03 29640   0.110E+00    0.538E-01
DAV:   7    -0.108756208860E+03    0.53066E-03   -0.31030E-03 20488   0.161E+00    0.274E-01
DAV:   8    -0.108756204967E+03    0.38937E-05   -0.14161E-03 18520   0.100E+00    0.176E-01
DAV:   9    -0.108756175529E+03    0.29438E-04   -0.19284E-04 27072   0.167E-01    0.152E-01
DAV:  10    -0.108756130676E+03    0.44852E-04   -0.72663E-05 23320   0.141E-01    0.849E-02
DAV:  11    -0.108756136556E+03   -0.58802E-05   -0.21999E-05 14016   0.655E-02    0.561E-02
DAV:  12    -0.108756138581E+03   -0.20242E-05   -0.86543E-06 10584   0.580E-02
   1 F= -.10875614E+03 E0= -.10874603E+03  d E =-.202161E-01

NaCu4P2, as DFT relaxed it:
R-3m; a 3.916, b 3.916, c 23.238, α 90.0, β 90.0, γ 120.0
Na 3a 0.000 0.000 0.000
Cu 6c 0.000 0.000 0.143
Cu 6c 0.333 0.667 0.097
P 6c 0.000 0.000 0.245
Na has 6 P at 3.05 Å; Cu has 3 or 4 P at 2.27–2.59 Å; Cu–Cu contacts of 2.50 Å.

The relaxation of NaCu4P2 on the coarser k-mesh, printed by the script:
step  energy/eV  volume/Å³  force/(eV/Å)  pressure/GPa  cycles
   1  -64.78886    104.427        0.3811        -0.977      13
   2  -64.79408    102.348        0.3837         0.378      13
   3  -64.83483    102.809         0.037         0.117      13
   4  -64.83513    102.865        0.0035         0.009      15

VASP's OSZICAR for NaCu4P2, on the final 10×10×5 k-mesh:
       N       E                     dE             d eps       ncg     rms          rms(c)
DAV:   1    -0.656532400925E+02   -0.65653E+02   -0.51810E+00 12700   0.397E+01    0.107E+01
DAV:   2    -0.651635352755E+02    0.48970E+00   -0.62797E+00 11060   0.582E+01    0.682E+00
DAV:   3    -0.648487161254E+02    0.31482E+00   -0.14998E+00 10432   0.350E+01    0.202E+00
DAV:   4    -0.648432952652E+02    0.54209E-02   -0.22814E-01 12800   0.901E+00    0.116E+00
DAV:   5    -0.648468677094E+02   -0.35724E-02   -0.42724E-02 11320   0.209E+00    0.984E-01
DAV:   6    -0.648472234770E+02   -0.35577E-03   -0.31915E-03 15408   0.101E+00    0.722E-01
DAV:   7    -0.648465851455E+02    0.63833E-03   -0.28624E-03 10380   0.112E+00    0.184E-01
DAV:   8    -0.648466624456E+02   -0.77300E-04   -0.32333E-04 12548   0.210E-01    0.148E-01
DAV:   9    -0.648466431997E+02    0.19246E-04   -0.20678E-05 10968   0.468E-02    0.118E-01
DAV:  10    -0.648466564231E+02   -0.13223E-04   -0.88886E-06  8832   0.366E-02    0.703E-02
DAV:  11    -0.648466543275E+02    0.20956E-05   -0.84018E-07  5212   0.184E-02
   1 F= -.64846654E+02 E0= -.64844372E+02  d E =-.456521E-02

LiInP, as DFT relaxed it:
P-3m1; a 4.061, b 4.061, c 8.728, α 90.0, β 90.0, γ 120.0
Li 2d 0.333 0.667 0.908
In 2c 0.000 0.000 0.341
P 2d 0.333 0.667 0.203
Li has 4 P at 2.54–2.58 Å; In has 3 P at 2.63 Å.

The relaxation of LiInP on the coarser k-mesh, printed by the script:
step  energy/eV  volume/Å³  force/(eV/Å)  pressure/GPa  cycles
   1  -73.54719     125.79        0.0415        -0.586       9
   2  -73.54641    123.291        0.0474         0.553      13
   3  -73.54977    124.638        0.0036        -0.075      15

VASP's OSZICAR for LiInP, on the final 7×7×3 k-mesh:
       N       E                     dE             d eps       ncg     rms          rms(c)
DAV:   1    -0.735666178370E+02   -0.73567E+02   -0.14855E+00  2536   0.163E+01    0.272E+00
DAV:   2    -0.735764063490E+02   -0.97885E-02   -0.11392E-01  2848   0.493E+00    0.200E+00
DAV:   3    -0.735808034805E+02   -0.43971E-02   -0.15596E-02  2752   0.207E+00    0.705E-01
DAV:   4    -0.735816250899E+02   -0.82161E-03   -0.11801E-03  2880   0.316E-01    0.159E-01
DAV:   5    -0.735815705708E+02    0.54519E-04   -0.13787E-04  2856   0.241E-01    0.552E-02
DAV:   6    -0.735815366942E+02    0.33877E-04   -0.37832E-06  1616   0.433E-02    0.110E-02
DAV:   7    -0.735815207045E+02    0.15990E-04   -0.80758E-06  1840   0.526E-02    0.697E-03
DAV:   8    -0.735815228424E+02   -0.21379E-05   -0.64940E-07  1336   0.173E-02    0.220E-03
DAV:   9    -0.735815234012E+02   -0.55879E-06   -0.61597E-07  1344   0.339E-02
   1 F= -.73581523E+02 E0= -.73581523E+02  d E =-.523213E-18

NaLi2Cu2P2, as DFT relaxed it:
R-3m; a 3.901, b 3.901, c 24.519, α 90.0, β 90.0, γ 120.0
Na 3a 0.000 0.000 0.000
Li 6c 0.000 0.000 0.862
Cu 6c 0.667 0.333 0.754
P 6c 0.333 0.667 0.913
Na has 6 P at 3.11 Å; Li has 4 P at 2.58–2.64 Å; Cu has 3 P at 2.25 Å.

The relaxation of NaLi2Cu2P2 on the coarser k-mesh, printed by the script:
step  energy/eV  volume/Å³  force/(eV/Å)  pressure/GPa  cycles
   1  -53.89622    110.689        0.1092        -1.386      11
   2   -53.9088    108.487        0.1062        -0.348      11
   3  -53.91605     107.73        0.0156        -0.041      12

VASP's OSZICAR for NaLi2Cu2P2, on the final 10×10×4 k-mesh:
       N       E                     dE             d eps       ncg     rms          rms(c)
DAV:   1    -0.539625364391E+02   -0.53963E+02   -0.11801E+00  9176   0.748E+00    0.225E+00
DAV:   2    -0.539678846837E+02   -0.53482E-02   -0.97000E-02 13368   0.364E+00    0.157E+00
DAV:   3    -0.539695546619E+02   -0.16700E-02   -0.29264E-02 10080   0.333E+00    0.112E+00
DAV:   4    -0.539679762006E+02    0.15785E-02   -0.12354E-02 10480   0.209E+00    0.145E-01
DAV:   5    -0.539679080944E+02    0.68106E-04   -0.11676E-03 11108   0.348E-01    0.916E-02
DAV:   6    -0.539678360814E+02    0.72013E-04   -0.12149E-04 12064   0.123E-01    0.373E-02
DAV:   7    -0.539678070205E+02    0.29061E-04   -0.94995E-06  8608   0.341E-02    0.135E-02
DAV:   8    -0.539677895600E+02    0.17461E-04   -0.17912E-06  5180   0.234E-02    0.189E-03
DAV:   9    -0.539677869321E+02    0.26279E-05   -0.52288E-07  4984   0.746E-03    0.149E-03
DAV:  10    -0.539677856070E+02    0.13251E-05   -0.16532E-07  4916   0.427E-03
   1 F= -.53967786E+02 E0= -.53966301E+02  d E =-.296927E-02

Na3InP2, as DFT relaxed it:
P21/c; a 9.365, b 7.272, c 15.191, α 90.0, β 92.7, γ 90.0
Na 4e 0.626 0.654 0.204
Na 4e 0.939 0.989 0.604
Na 4e 0.314 0.468 0.150
Na 4e 0.117 0.345 0.546
Na 4e 0.566 0.478 0.394
Na 4e 0.179 0.506 0.363
In 4e 0.626 0.141 0.542
In 4e 0.864 0.153 0.791
P 4e 0.627 0.720 0.023
P 4e 0.093 0.209 0.226
P 4e 0.847 0.264 0.459
P 4e 0.624 0.260 0.207
Na has 4 or 5 P at 2.78–3.47 Å; In has 4 P at 2.59–2.68 Å.

The relaxation of Na3InP2 on the coarser k-mesh, printed by the script:
step   energy/eV  volume/Å³  force/(eV/Å)  pressure/GPa  cycles
   1  -424.30291   1051.738        0.0654        -0.616      19
   2   -424.3405    1030.84        0.0633         0.165      12
   3  -424.35054   1033.423        0.0184         0.066      18

VASP's OSZICAR for Na3InP2, on the final 3×3×2 k-mesh:
       N       E                     dE             d eps       ncg     rms          rms(c)
DAV:   1    -0.424445112690E+03   -0.42445E+03   -0.11038E+01  6088   0.112E+01    0.514E+00
DAV:   2    -0.424444127172E+03    0.98552E-03   -0.10481E+00  6944   0.789E+00    0.408E+00
DAV:   3    -0.424440225604E+03    0.39016E-02   -0.44491E-01  6728   0.383E+00    0.126E+00
DAV:   4    -0.424436342189E+03    0.38834E-02   -0.59396E-02  7048   0.167E+00    0.587E-01
DAV:   5    -0.424435320892E+03    0.10213E-02   -0.11284E-02  7280   0.649E-01    0.144E-01
DAV:   6    -0.424436303152E+03   -0.98226E-03   -0.16125E-03  6488   0.311E-01    0.170E-01
DAV:   7    -0.424436172950E+03    0.13020E-03   -0.28512E-04  4440   0.103E-01    0.686E-02
DAV:   8    -0.424436072117E+03    0.10083E-03   -0.21352E-04  4896   0.987E-02    0.151E-02
DAV:   9    -0.424436142911E+03   -0.70794E-04   -0.13752E-05  3032   0.618E-02    0.392E-03
DAV:  10    -0.424436126168E+03    0.16743E-04   -0.89488E-06  2912   0.586E-02    0.350E-03
DAV:  11    -0.424436126330E+03   -0.16247E-06   -0.67169E-06  2816   0.420E-02
   1 F= -.42443613E+03 E0= -.42443613E+03  d E =-.194062E-13

In9Cu11, as DFT relaxed it:
P2/m; a 7.431, b 4.328, c 10.201, α 90.0, β 90.4, γ 90.0
In 2m 0.306 0.000 0.857
In 2n 0.805 0.500 0.341
In 2m 0.618 0.000 0.623
In 2n 0.146 0.500 0.110
In 1c 0.000 0.000 0.500
Cu 1a 0.000 0.000 0.000
Cu 1h 0.500 0.500 0.500
Cu 2m 0.969 0.000 0.752
Cu 2n 0.476 0.500 0.239
Cu 2m 0.653 0.000 0.887
Cu 2n 0.172 0.500 0.381
Cu 1e 0.500 0.500 0.000
In has 10 or 12 neighbours at 2.58–3.11 Å; Cu has 10 to 12 neighbours at 2.45–2.98 Å.

The relaxation of In9Cu11 on the coarser k-mesh, printed by the script:
step   energy/eV  volume/Å³  force/(eV/Å)  pressure/GPa  cycles
   1  -316.94577    330.858        0.1341        -0.987      15
   2   -317.0673    329.346         0.056         -0.54      15
   3  -317.07705     327.32        0.0225         0.206      16
   4  -317.07822    327.892        0.0027        -0.288      16
   5  -317.07794    327.381        0.0116         0.226      16
   6  -317.07826    327.581        0.0018        -0.202      17
   7  -317.07806    327.458         0.006          0.17      18
   8  -317.07812    327.503        0.0041        -0.055      18
   9  -317.11789    327.502        0.0637         0.115      14
  10  -317.16303    327.392        0.0508         0.176      16
  11  -317.16634    327.851        0.0093         0.315      16
  12  -317.16348    329.291        0.0174        -0.167      21
  13  -317.02618    327.851        0.0808         0.025      14
  14  -317.07554    328.028        0.0227        -0.043      16
  15  -317.07832    327.927        0.0052        -0.116      16
  16  -317.07837    327.556         0.004         0.328      17
  17  -317.07859     327.85        0.0053          0.38      22
  18  -317.07875    327.968        0.0073         0.648      22
  19  -317.07814    328.092        0.0113        -0.398      17
  20  -317.07837    328.029        0.0051        -0.045      16

VASP's OSZICAR for In9Cu11, on the final 8×5×4 k-mesh:
       N       E                     dE             d eps       ncg     rms          rms(c)
DAV:   1    -0.321772997599E+03   -0.32177E+03   -0.19268E+01 31610   0.142E+02    0.158E+01
DAV:   2    -0.320200712710E+03    0.15723E+01   -0.44371E+01 26110   0.112E+02    0.265E+01
DAV:   3    -0.317576575784E+03    0.26241E+01   -0.10764E+01 27790   0.459E+01    0.748E+00
DAV:   4    -0.317095730072E+03    0.48085E+00   -0.21532E+00 28600   0.178E+01    0.322E+00
DAV:   5    -0.317105046635E+03   -0.93166E-02   -0.49487E-01 29990   0.952E+00    0.320E+00
DAV:   6    -0.317118406186E+03   -0.13360E-01   -0.22799E-01 26720   0.623E+00    0.207E+00
DAV:   7    -0.317124581541E+03   -0.61754E-02   -0.84735E-02 28700   0.392E+00    0.102E+00
DAV:   8    -0.317124364893E+03    0.21665E-03   -0.36092E-02 27150   0.316E+00    0.548E-01
DAV:   9    -0.317124131587E+03    0.23331E-03   -0.67110E-03 29040   0.135E+00    0.343E-01
DAV:  10    -0.317124329569E+03   -0.19798E-03   -0.25546E-03 26930   0.485E-01    0.198E-01
DAV:  11    -0.317124339019E+03   -0.94496E-05   -0.45231E-04 25330   0.262E-01    0.143E-01
DAV:  12    -0.317124319369E+03    0.19650E-04   -0.17116E-04 24460   0.207E-01    0.917E-02
DAV:  13    -0.317124326168E+03   -0.67992E-05   -0.88119E-05 22160   0.137E-01    0.363E-02
DAV:  14    -0.317124327145E+03   -0.97713E-06   -0.17577E-05 14640   0.730E-02
   1 F= -.31712433E+03 E0= -.31711655E+03  d E =-.155491E-01

NaCu4P3, as DFT relaxed it:
P4/mmm; a 3.936, b 3.936, c 7.315, α 90.0, β 90.0, γ 90.0
Na 1b 0.000 0.000 0.500
Cu 4i 0.500 0.000 0.181
P 1a 0.000 0.000 0.000
P 2h 0.500 0.500 0.352
Na has 8 P at 2.99 Å; Cu has 4 P at 2.33–2.37 Å; P–P contacts of 2.17 Å.

The relaxation of NaCu4P3 on the coarser k-mesh, printed by the script:
step  energy/eV  volume/Å³  force/(eV/Å)  pressure/GPa  cycles
   1  -74.21742    114.912        0.0493        -1.425      11
   2  -74.22581    113.324        0.0046         0.012      12

VASP's OSZICAR for NaCu4P3, on the final 9×9×5 k-mesh:
       N       E                     dE             d eps       ncg     rms          rms(c)
DAV:   1    -0.754003734361E+02   -0.75400E+02   -0.68557E+00  6072   0.357E+01    0.124E+01
DAV:   2    -0.748853207573E+02    0.51505E+00   -0.10414E+01  5776   0.561E+01    0.868E+00
DAV:   3    -0.742509952709E+02    0.63433E+00   -0.22495E+00  5240   0.261E+01    0.106E+00
DAV:   4    -0.742665612302E+02   -0.15566E-01   -0.13650E-01  6696   0.310E+00    0.107E+00
DAV:   5    -0.742672591641E+02   -0.69793E-03   -0.68202E-03  5536   0.536E-01    0.984E-01
DAV:   6    -0.742669865748E+02    0.27259E-03   -0.10368E-03  6320   0.178E-01    0.136E-01
DAV:   7    -0.742667943264E+02    0.19225E-03   -0.17609E-04  5232   0.116E-01    0.140E-01
DAV:   8    -0.742668227416E+02   -0.28415E-04   -0.54488E-05  6280   0.502E-02    0.778E-02
DAV:   9    -0.742668446116E+02   -0.21870E-04   -0.16457E-05  5680   0.435E-02    0.265E-02
DAV:  10    -0.742668614385E+02   -0.16827E-04   -0.76562E-06  4672   0.196E-02    0.115E-02
DAV:  11    -0.742668550985E+02    0.63401E-05   -0.18411E-06  3080   0.149E-02    0.209E-03
DAV:  12    -0.742668557143E+02   -0.61578E-06   -0.24485E-07  2968   0.459E-03
   1 F= -.74266856E+02 E0= -.74259822E+02  d E =-.140665E-01

LiCu2P, as DFT relaxed it:
P-3m1; a 3.985, b 3.985, c 7.453, α 90.0, β 90.0, γ 120.0
Li 2d 0.333 0.667 0.906
Cu 2d 0.667 0.333 0.437
Cu 2c 0.000 0.000 0.716
P 2d 0.333 0.667 0.251
Li has 4 P at 2.57–2.58 Å; Cu has 3 or 4 P at 2.31–2.69 Å; Cu–Cu contacts of 2.49 Å.

The relaxation of LiCu2P on the coarser k-mesh, printed by the script:
step  energy/eV  volume/Å³  force/(eV/Å)  pressure/GPa  cycles
   1  -70.58936    104.177        0.1145        -1.381      12
   2  -70.59539    102.106        0.1103         0.343      13
   3   -70.6014    102.544        0.0229        -0.098      13
   4  -70.60152    102.476        0.0213        -0.016      15
   5  -70.60161    102.496        0.0008         0.066      15

VASP's OSZICAR for LiCu2P, on the final 10×10×5 k-mesh:
       N       E                     dE             d eps       ncg     rms          rms(c)
DAV:   1    -0.714334110853E+02   -0.71433E+02   -0.55027E+00  7336   0.311E+01    0.106E+01
DAV:   2    -0.709999936804E+02    0.43342E+00   -0.79709E+00  6528   0.481E+01    0.689E+00
DAV:   3    -0.706261903078E+02    0.37380E+00   -0.15115E+00  6464   0.223E+01    0.139E+00
DAV:   4    -0.706332401140E+02   -0.70498E-02   -0.98029E-02  8236   0.555E+00    0.104E+00
DAV:   5    -0.706341662302E+02   -0.92612E-03   -0.10059E-02  7588   0.159E+00    0.632E-01
DAV:   6    -0.706344729374E+02   -0.30671E-03   -0.20574E-03  6744   0.596E-01    0.981E-02
DAV:   7    -0.706344167890E+02    0.56148E-04   -0.23261E-04  8484   0.288E-01    0.603E-02
DAV:   8    -0.706344056083E+02    0.11181E-04   -0.35019E-05  6340   0.682E-02    0.244E-02
DAV:   9    -0.706344011826E+02    0.44257E-05   -0.33159E-06  3320   0.257E-02    0.954E-03
DAV:  10    -0.706343993630E+02    0.18195E-05   -0.11323E-06  3116   0.152E-02
   1 F= -.70634399E+02 E0= -.70632507E+02  d E =-.378441E-02

LiCu2P2, as DFT relaxed it:
I4/mmm; a 3.851, b 3.851, c 9.430, α 90.0, β 90.0, γ 90.0
Li 2a 0.000 0.000 0.000
Cu 4d 0.000 0.500 0.750
P 4e 0.000 0.000 0.613
Li has 8 P at 2.93 Å; Cu has 4 P at 2.32 Å; P–P contacts of 2.14 Å.

The relaxation of LiCu2P2 on the coarser k-mesh, printed by the script:
step  energy/eV  volume/Å³  force/(eV/Å)  pressure/GPa  cycles
   1  -44.80404     70.696        0.0294        -1.218      12
   2  -44.80747     69.921         0.006        -0.058      12

VASP's OSZICAR for LiCu2P2, on the final 9×9×7 k-mesh:
       N       E                     dE             d eps       ncg     rms          rms(c)
DAV:   1    -0.452667446649E+02   -0.45267E+02   -0.26413E+00 13872   0.264E+01    0.830E+00
DAV:   2    -0.451215942735E+02    0.14515E+00   -0.39571E+00 14016   0.437E+01    0.614E+00
DAV:   3    -0.447901657068E+02    0.33143E+00   -0.91655E-01 12896   0.208E+01    0.108E+00
DAV:   4    -0.447952981342E+02   -0.51324E-02   -0.51762E-02 15792   0.234E+00    0.850E-01
DAV:   5    -0.447958871471E+02   -0.58901E-03   -0.38990E-03 16784   0.820E-01    0.175E-01
DAV:   6    -0.447954751562E+02    0.41199E-03   -0.11253E-03 15352   0.675E-01    0.436E-02
DAV:   7    -0.447954763228E+02   -0.11666E-05   -0.15611E-04 13768   0.769E-02    0.193E-02
DAV:   8    -0.447954810394E+02   -0.47167E-05   -0.10240E-05 14288   0.500E-02    0.119E-02
DAV:   9    -0.447954771604E+02    0.38790E-05   -0.62549E-07  8464   0.112E-02    0.286E-03
DAV:  10    -0.447954771811E+02   -0.20739E-07   -0.20777E-07  8136   0.550E-03
   1 F= -.44795477E+02 E0= -.44792368E+02  d E =-.621879E-02

In7Cu10, as DFT relaxed it:
C2/m; a 13.775, b 11.808, c 6.633, α 90.0, β 90.9, γ 90.0
In 8j 0.845 0.725 0.386
In 4i 0.035 0.500 0.282
In 8j 0.069 0.226 0.196
In 4i 0.737 0.500 0.067
In 4i 0.666 0.500 0.499
Cu 8j 0.107 0.890 0.846
Cu 8j 0.095 0.388 0.940
Cu 4h 0.000 0.889 0.500
Cu 8j 0.204 0.387 0.275
Cu 4i 0.451 0.500 0.833
Cu 4e 0.750 0.750 0.000
Cu 4i 0.149 0.500 0.607
In has 9 to 11 neighbours at 2.58–3.19 Å; Cu has 10 to 12 neighbours at 2.51–3.08 Å.

The relaxation of In7Cu10 on the coarser k-mesh, printed by the script:
step   energy/eV  volume/Å³  force/(eV/Å)  pressure/GPa  cycles
   1  -523.99543    545.355         0.105         -1.06      13
   2  -524.03176    539.444         0.017        -0.118      15
   3  -524.03129    538.738        0.0068         0.222      17
   4  -524.03207    539.337        0.0076        -0.022      18

VASP's OSZICAR for In7Cu10, on the final 5×4×4 k-mesh:
       N       E                     dE             d eps       ncg     rms          rms(c)
DAV:   1    -0.524559060922E+03   -0.52456E+03   -0.97097E+00 22656   0.213E+01    0.104E+01
DAV:   2    -0.524383795347E+03    0.17527E+00   -0.72865E+00 23168   0.266E+01    0.713E+00
DAV:   3    -0.524090074671E+03    0.29372E+00   -0.14977E+00 21264   0.143E+01    0.286E+00
DAV:   4    -0.524103163961E+03   -0.13089E-01   -0.18408E-01 23176   0.496E+00    0.253E+00
DAV:   5    -0.524110052982E+03   -0.68890E-02   -0.66219E-02 22336   0.339E+00    0.536E-01
DAV:   6    -0.524108931245E+03    0.11217E-02   -0.11471E-02 23072   0.209E+00    0.337E-01
DAV:   7    -0.524109176126E+03   -0.24488E-03   -0.54018E-03 23608   0.758E-01    0.288E-01
DAV:   8    -0.524109191106E+03   -0.14980E-04   -0.14073E-03 25112   0.359E-01    0.142E-01
DAV:   9    -0.524109220497E+03   -0.29391E-04   -0.56152E-04 20448   0.340E-01    0.888E-02
DAV:  10    -0.524109225190E+03   -0.46928E-05   -0.16047E-04 18000   0.146E-01    0.510E-02
DAV:  11    -0.524109223403E+03    0.17869E-05   -0.42606E-05 12448   0.639E-02
   1 F= -.52410922E+03 E0= -.52409334E+03  d E =-.317731E-01
